# A comparison of magnetic orders under pressure for F2-1: CaCu5P4O16

Its self-consistent runs. A gap that is reported also takes in k-points off these meshes
| Program | Functional | Cutoff (eV) | Cell | Å³/atom | k-points | Energy (eV) | Band edges on its mesh (eV) | Pressure (GPa) | Largest force (eV/Å) |
| --- | --- | --- | --- | --- | --- | --- | --- | --- | --- |
| Our DFT code | r2scan+rvv10 (spin) | 500 | Ca2Cu10P8O32 | 11.218 | 42 | −94214.89519 | 7.1202 8.3363 | 0.102 | 0.0020 |
| Our DFT code | r2scan+rvv10 (spin) | 500 | Ca2Cu10P8O32 | 11.330 | 42 | −94214.86749 | 6.9281 8.1931 | −0.829 | 0.0013 |
| Our DFT code | r2scan+rvv10 (spin) | 500 | Ca2Cu10P8O32 | 11.330 | 42 | −94214.87999 | 6.9560 8.1807 | −0.575 | 0.0010 |
| Our DFT code | r2scan+rvv10 (spin) | 500 | Ca2Cu10P8O32 | 11.330 | 42 | −94214.87212 | 6.9736 8.1740 | −0.678 | 0.0015 |
| Our DFT code | r2scan+rvv10 (spin) | 500 | Ca2Cu10P8O32 | 11.218 | 42 | −94214.88580 | 7.0935 8.3411 | 0.114 | 0.0009 |
| Our DFT code | r2scan+rvv10 (spin) | 500 | Ca2Cu10P8O32 | 11.218 | 42 | −94214.88275 | 7.1106 8.3306 | −0.125 | 0.0016 |
| Our DFT code | r2scan+rvv10 (spin) | 500 | Ca2Cu10P8O32 | 11.218 | 42 | −94214.87233 | 7.1234 8.3170 | −0.215 | 0.0008 |
| Our DFT code | r2scan+rvv10 (spin) | 500 | Ca2Cu10P8O32 | 10.995 | 42 | −94214.83485 | 7.4538 8.6326 | 1.609 | 0.0009 |
| Our DFT code | r2scan+rvv10 (spin) | 500 | Ca2Cu10P8O32 | 11.444 | 42 | −94214.85609 | 6.7903 8.0373 | −1.127 | 0.0019 |
| Our DFT code | r2scan+rvv10 (spin) | 500 | Ca2Cu10P8O32 | 10.995 | 42 | −94214.83483 | 7.4572 8.6317 | 1.593 | 0.0020 |
| Our DFT code | r2scan+rvv10 (spin) | 500 | Ca2Cu10P8O32 | 11.444 | 42 | −94214.85662 | 6.7875 8.0383 | −1.128 | 0.0015 |
| Our DFT code | r2scan+rvv10 (spin) | 500 | Ca2Cu10P8O32 | 10.995 | 42 | −94214.71026 | 7.3395 8.3089 | 1.531 | 0.1186 |
| Our DFT code | r2scan+rvv10 (spin) | 500 | Ca2Cu10P8O32 | 11.218 | 42 | −94214.76129 | 7.0356 8.0047 | 0.039 | 0.1104 |
| Our DFT code | r2scan+rvv10 (spin) | 500 | Ca2Cu10P8O32 | 11.444 | 42 | −94214.71367 | 6.7427 7.7125 | −1.191 | 0.1023 |
